# Thermal expansion and heat capacity: LuGa2W3, polymorph S4

LuGa2W3 is treated as an alloy, with no charges.

Thermal expansion and heat capacity of polymorph S4, from harmonic phonons in the learned potential
| At 300 K | Value | Error bar | The bar covers |
| --- | --- | --- | --- |
| Volume expansion, first order (10⁻⁶/K) | 22.0 | ±1.3 | supercell, mesh and strain; the two theories; the potential against DFT |
| Volume expansion, quasi-harmonic over volume (10⁻⁶/K) | 21.6 | ±0.8 | the two theories; the fit's range; the potential against DFT |
| Grüneisen parameter, αBV/Cv | 1.53 | ±0.08 | supercell, mesh and strain; the two theories; the potential against DFT |
| Cp (J/(K mol of atoms)) | 23.97 | ±0.04 | supercell, mesh and strain; the expansion's bar |
| Vibrational entropy (J/(K mol of atoms)) | 35.13 | ±0.25 | supercell, mesh and strain; the potential against DFT |
| Static bulk modulus (GPa) | 159.4 | ±3.3 | supercell, mesh and strain; the potential against DFT |
| Bulk modulus, quasi-harmonic over volume (GPa) | 153.4 | ±3.2 | the fit's range; the potential against DFT |
| Cp (J/(g K)) | 0.166 | ±0.001 | supercell, mesh and strain; the expansion's bar |
| Debye temperature of the hot limit, from the mean square frequency (K) | 303 | not calculated | nothing |

Linear expansion of S4 at 300 K, to first order (10⁻⁶/K)
| Run | Along a | Along b | Along c | Least principal value | Middle | Greatest |
| --- | --- | --- | --- | --- | --- | --- |
| Main | 6.5 | 6.0 | 10.3 | 5.7 | 6.0 | 10.3 |
| Repeated with other settings | 5.7 | 7.3 | 7.0 | 5.5 | 7.3 | 8.2 |

Against temperature
| T (K) | Volume expansion, first order (10⁻⁶/K) | Volume expansion, quasi-harmonic over volume (10⁻⁶/K) | Cp, first order (J/(g K)) | Bulk modulus, quasi-harmonic over volume (GPa) |
| --- | --- | --- | --- | --- |
| 100 | 15.5 | 14.5 | 0.117 | 157.4 |
| 200 | 20.7 | 20.0 | 0.156 | 155.5 |
| 300 | 22.0 | 21.6 | 0.166 | 153.4 |
| 400 | 22.5 | 22.4 | 0.170 | 151.3 |
| 600 | 22.8 | 23.5 | 0.174 | 147.1 |
| 900 | 23.0 | 24.9 | 0.177 | 140.6 |

Sources of the error bar on the first-order volume expansion of S4, added in quadrature
| Source | Arithmetic | Change (10⁻⁶/K) |
| --- | --- | --- |
| supercell, mesh and strain | 20.92 − 21.98 | −1.06 |
| the two theories | 21.60 − 21.98 | −0.38 |
| the potential against DFT | 21.98 × (0.98²/0.99 − 1) | −0.66 |

Limits and warnings
No bar covers anharmonicity beyond the quasi-harmonic level or the functional's error. The test against DFT enters only as overall ratios of the forces in a fixed cell, and strains nothing, so the potential's error can be far over these bars, most of all in the bulk modulus.
The two runs' linear values differ by over half of their range, so the anisotropy isn't resolved.
Values above room temperature assume that the phase survives. The electrons' heat capacity is left out.

Wall time and hardware
The relaxation and the phonons at rest, under strain and at each volume, with their tests, in the learned potential, for S4 (48 atoms in the cell): 163 s on one H100 and 20 CPU cores, both shared with up to five other calculations.
